# A shear to the peak of the stress for S1: TiBe2Se3O10

Its self-consistent runs. A gap that is reported also takes in k-points off these meshes
| Program | Functional | Cutoff (eV) | Cell | Å³/atom | k-points | Energy (eV) | Band edges on its mesh (eV) | Pressure (GPa) | Largest force (eV/Å) |
| --- | --- | --- | --- | --- | --- | --- | --- | --- | --- |
| Our DFT code | r2scan+rvv10 | 500 | Be2Ti1Se3O10 | 13.253 | 37 | −24805.95007 | 3.9252 7.7813 | −0.138 | 0.0013 |
| Our DFT code | r2scan+rvv10 | 500 | Be2Ti1Se3O10 | 13.385 | 37 | −24805.94159 | 3.8212 7.6688 | −0.599 | 0.0016 |
| Our DFT code | r2scan+rvv10 | 500 | Be2Ti1Se3O10 | 13.385 | 37 | −24805.94182 | 3.8189 7.6403 | −0.574 | 0.0022 |
| Our DFT code | r2scan+rvv10 | 500 | Be2Ti1Se3O10 | 13.385 | 37 | −24805.94229 | 3.8127 7.6738 | −0.540 | 0.0016 |
| Our DFT code | r2scan+rvv10 | 500 | Be2Ti1Se3O10 | 13.253 | 37 | −24805.94939 | 3.9195 7.7723 | −0.263 | 0.0014 |
| Our DFT code | r2scan+rvv10 | 500 | Be2Ti1Se3O10 | 13.253 | 37 | −24805.94729 | 3.9262 7.7719 | −0.097 | 0.0012 |
| Our DFT code | r2scan+rvv10 | 500 | Be2Ti1Se3O10 | 13.180 | 37 | −24805.95122 | 3.9821 7.8477 | 0.004 | 0.0008 |
| Our DFT code | r2scan+rvv10 | 500 | Be2Ti1Se3O10 | 13.180 | 37 | −24805.95122 | 3.9815 7.8474 | −0.001 | 0.0005 |
| Our DFT code | r2scan+rvv10 | 500 | Be2Ti1Se3O10 | 12.964 | 37 | −24805.91370 | 4.1908 8.0487 | 0.281 | 0.0021 |
| Our DFT code | r2scan+rvv10 | 500 | Be2Ti1Se3O10 | 13.062 | 37 | −24805.91618 | 4.1069 7.9642 | 0.016 | 0.0018 |
| Our DFT code | r2scan+rvv10 | 500 | Be2Ti1Se3O10 | 13.063 | 37 | −24805.91618 | 4.1053 7.9639 | −0.003 | 0.0006 |
| Our DFT code | r2scan+rvv10 | 500 | Be2Ti1Se3O10 | 12.907 | 37 | −24805.79926 | 4.2810 8.1260 | −0.027 | 0.0014 |
| Our DFT code | r2scan+rvv10 | 500 | Be2Ti1Se3O10 | 12.921 | 37 | −24805.80005 | 4.2719 8.1074 | −0.006 | 0.0012 |
| Our DFT code | r2scan+rvv10 | 500 | Be2Ti1Se3O10 | 12.780 | 37 | −24805.60142 | 4.4463 8.2463 | 0.032 | 0.0018 |
| Our DFT code | r2scan+rvv10 | 500 | Be2Ti1Se3O10 | 12.797 | 37 | −24805.60119 | 4.4325 8.2202 | −0.017 | 0.0020 |
| Our DFT code | r2scan+rvv10 | 500 | Be2Ti1Se3O10 | 12.675 | 37 | −24805.32440 | 4.5964 8.3344 | 0.033 | 0.0036 |
| Our DFT code | r2scan+rvv10 | 500 | Be2Ti1Se3O10 | 12.681 | 37 | −24805.32329 | 4.5924 8.3216 | −0.003 | 0.0123 |
| Our DFT code | r2scan+rvv10 | 500 | Be2Ti1Se3O10 | 12.565 | 37 | −24804.98173 | 4.7561 8.4205 | 0.065 | 0.0095 |
| Our DFT code | r2scan+rvv10 | 500 | Be2Ti1Se3O10 | 12.574 | 37 | −24804.98217 | 4.7487 8.4062 | −0.014 | 0.0057 |
| Our DFT code | r2scan+rvv10 | 500 | Be2Ti1Se3O10 | 12.467 | 37 | −24804.60341 | 4.8795 8.4692 | 0.213 | 0.0094 |
| Our DFT code | r2scan+rvv10 | 500 | Be2Ti1Se3O10 | 12.578 | 37 | −24804.66733 | 4.6693 8.2828 | 1.766 | 0.0068 |
| Our DFT code | r2scan+rvv10 | 500 | Be2Ti1Se3O10 | 12.879 | 37 | −24804.78280 | 4.3480 7.9923 | 1.467 | 0.0068 |
| Our DFT code | r2scan+rvv10 | 500 | Be2Ti1Se3O10 | 13.386 | 37 | −24804.90046 | 3.8673 7.5625 | 0.778 | 0.0041 |
| Our DFT code | r2scan+rvv10 | 500 | Be2Ti1Se3O10 | 13.821 | 37 | −24804.97007 | 3.4881 7.2117 | 0.383 | 0.0067 |
| Our DFT code | r2scan+rvv10 | 500 | Be2Ti1Se3O10 | 14.196 | 37 | −24805.00381 | 3.1729 6.9272 | 0.135 | 0.0065 |
| Our DFT code | r2scan+rvv10 | 500 | Be2Ti1Se3O10 | 14.381 | 37 | −24805.00890 | 3.0224 6.7942 | 0.026 | 0.0093 |
| Our DFT code | r2scan+rvv10 | 500 | Be2Ti1Se3O10 | 14.405 | 37 | −24805.00904 | 3.0020 6.7764 | 0.005 | 0.0083 |
| Our DFT code | r2scan+rvv10 | 500 | Be2Ti1Se3O10 | 14.409 | 37 | −24805.00905 | 2.9988 6.7732 | 0.003 | 0.0055 |
| Our DFT code | r2scan+rvv10 | 500 | Be2Ti1Se3O10 | 14.408 | 37 | −24805.00904 | 3.0001 6.7742 | 0.001 | 0.0032 |
| Our DFT code | r2scan+rvv10 | 500 | Be2Ti1Se3O10 | 14.408 | 37 | −24805.00905 | 2.9991 6.7744 | 0.004 | 0.0074 |
| Our DFT code | r2scan+rvv10 | 500 | Be2Ti1Se3O10 | 14.414 | 37 | −24805.00893 | 2.9954 6.7713 | 0.013 | 0.0097 |
| Our DFT code | r2scan+rvv10 | 500 | Be2Ti1Se3O10 | 14.416 | 37 | −24805.00906 | 2.9945 6.7684 | −0.001 | 0.0038 |
| Our DFT code | r2scan+rvv10 | 500 | Be2Ti1Se3O10 | 12.627 | 37 | −24805.15922 | 4.6708 8.3644 | −0.006 | 0.0077 |
| Our DFT code | r2scan+rvv10 | 500 | Be2Ti1Se3O10 | 12.521 | 37 | −24804.79514 | 4.8205 8.4454 | 0.009 | 0.0066 |
| Our DFT code | r2scan+rvv10 | 500 | Be2Ti1Se3O10 | 12.530 | 37 | −24804.79832 | 4.8113 8.4382 | −0.025 | 0.0102 |
| Our DFT code | r2scan+rvv10 | 500 | Be2Ti1Se3O10 | 12.552 | 37 | −24804.89113 | 4.7812 8.4226 | −0.012 | 0.0135 |
| Our DFT code | r2scan+rvv10 | 500 | Be2Ti1Se3O10 | 12.508 | 37 | −24804.70444 | 4.8419 8.4497 | 0.011 | 0.0060 |
